# A shear to the peak of the stress for S1: Cr2Se2O7

Its self-consistent runs, the preliminary ones and those for corrections included. Energies and band edges depend on the cutoff and k-points, and different programs and functionals share no zero. A gap that is reported also takes in k-points off these meshes
| Program | Functional | Cutoff (eV) | Cell | Å³/atom | k-points | Energy (eV) | Band edges on its mesh (eV) | Pressure (GPa) | Largest force (eV/Å) |
| --- | --- | --- | --- | --- | --- | --- | --- | --- | --- |
| Our DFT code | r2scan+rvv10 (spin) | 500 | Cr4Se4O14 | 12.513 | 23 | −43388.03705 | 7.9904 10.1788 | −0.750 | 0.6191 |
| Our DFT code | r2scan+rvv10 (spin) | 500 | Cr4Se4O14 | 12.465 | 23 | −43388.09638 | 8.0328 10.2199 | −0.005 | 0.0039 |
| Our DFT code | r2scan+rvv10 (spin) | 500 | Cr4Se4O14 | 12.465 | 74 | −43388.09639 | 8.0472 10.2098 | −0.005 | 0.0039 |
| Our DFT code | r2scan+rvv10 (spin) | 500 | Cr4Se4O14 | 12.465 | 31 | −43388.09326 | 8.0500 10.2467 | 0.081 | 0.0023 |
| Our DFT code | r2scan+rvv10 (spin) | 500 | Cr4Se4O14 | 12.590 | 31 | −43388.08402 | 7.9027 10.1067 | −0.720 | 0.0011 |
| Our DFT code | r2scan+rvv10 (spin) | 500 | Cr4Se4O14 | 12.590 | 31 | −43388.07826 | 7.8964 10.0851 | −0.776 | 0.0008 |
| Our DFT code | r2scan+rvv10 (spin) | 500 | Cr4Se4O14 | 12.590 | 31 | −43388.08366 | 7.8955 10.0922 | −0.697 | 0.0016 |
| Our DFT code | r2scan+rvv10 (spin) | 500 | Cr4Se4O14 | 12.465 | 31 | −43388.08757 | 8.0489 10.2601 | 0.068 | 0.0018 |
| Our DFT code | r2scan+rvv10 (spin) | 500 | Cr4Se4O14 | 12.465 | 31 | −43388.08972 | 8.0441 10.2495 | 0.089 | 0.0019 |
| Our DFT code | r2scan+rvv10 (spin) | 500 | Cr4Se4O14 | 12.479 | 31 | −43388.09377 | 8.0345 10.2314 | −0.001 | 0.0013 |
| Our DFT code | r2scan+rvv10 (spin) | 500 | Cr4Se4O14 | 12.521 | 31 | −43388.05241 | 8.0168 10.1949 | −0.055 | 0.0019 |
| Our DFT code | r2scan+rvv10 (spin) | 500 | Cr4Se4O14 | 12.512 | 31 | −43388.05260 | 8.0268 10.2060 | −0.000 | 0.0013 |
| Our DFT code | r2scan+rvv10 (spin) | 500 | Cr4Se4O14 | 12.555 | 31 | −43387.92628 | 8.0032 10.1646 | −0.168 | 0.0012 |
| Our DFT code | r2scan+rvv10 (spin) | 500 | Cr4Se4O14 | 12.528 | 31 | −43387.92678 | 8.0348 10.1973 | −0.003 | 0.0007 |
| Our DFT code | r2scan+rvv10 (spin) | 500 | Cr4Se4O14 | 12.544 | 31 | −43387.72550 | 8.0295 10.1485 | −0.181 | 0.0014 |
| Our DFT code | r2scan+rvv10 (spin) | 500 | Cr4Se4O14 | 12.516 | 31 | −43387.72528 | 8.0628 10.1832 | −0.004 | 0.0019 |
| Our DFT code | r2scan+rvv10 (spin) | 500 | Cr4Se4O14 | 12.504 | 31 | −43387.44946 | 8.0797 10.1395 | −0.162 | 0.0014 |
| Our DFT code | r2scan+rvv10 (spin) | 500 | Cr4Se4O14 | 12.479 | 31 | −43387.44715 | 8.1091 10.1696 | 0.003 | 0.0010 |
| Our DFT code | r2scan+rvv10 (spin) | 500 | Cr4Se4O14 | 12.442 | 31 | −43387.09302 | 8.1516 10.1287 | −0.174 | 0.0070 |
| Our DFT code | r2scan+rvv10 (spin) | 500 | Cr4Se4O14 | 12.416 | 31 | −43387.08841 | 8.1833 10.1625 | 0.011 | 0.0070 |
| Our DFT code | r2scan+rvv10 (spin) | 500 | Cr4Se4O14 | 12.353 | 31 | −43386.65124 | 8.2538 10.1253 | −0.152 | 0.0082 |
| Our DFT code | r2scan+rvv10 (spin) | 500 | Cr4Se4O14 | 12.330 | 31 | −43386.64638 | 8.2822 10.1562 | 0.013 | 0.0073 |
| Our DFT code | r2scan+rvv10 (spin) | 500 | Cr4Se4O14 | 12.245 | 31 | −43386.12499 | 8.3806 10.1109 | −0.194 | 0.0047 |
| Our DFT code | r2scan+rvv10 (spin) | 500 | Cr4Se4O14 | 12.217 | 31 | −43386.11948 | 8.4163 10.1543 | 0.043 | 0.0055 |
| Our DFT code | r2scan+rvv10 (spin) | 500 | Cr4Se4O14 | 12.220 | 31 | −43386.11749 | 8.4113 10.1461 | 0.013 | 0.0063 |
| Our DFT code | r2scan+rvv10 (spin) | 500 | Cr4Se4O14 | 12.110 | 31 | −43385.51375 | 8.5464 10.0628 | −0.071 | 0.0078 |
| Our DFT code | r2scan+rvv10 (spin) | 500 | Cr4Se4O14 | 12.104 | 31 | −43385.51105 | 8.5567 10.0732 | 0.160 | 0.0044 |
| Our DFT code | r2scan+rvv10 (spin) | 500 | Cr4Se4O14 | 12.131 | 31 | −43385.51318 | 8.5222 10.0337 | 0.056 | 0.0039 |
| Our DFT code | r2scan+rvv10 (spin) | 500 | Cr4Se4O14 | 12.142 | 31 | −43385.51354 | 8.5079 10.0178 | −0.002 | 0.0077 |
| Our DFT code | r2scan+rvv10 (spin) | 500 | Cr4Se4O14 | 12.063 | 31 | −43385.42101 | 8.5576 10.0937 | 3.538 | 0.0044 |
| Our DFT code | r2scan+rvv10 (spin) | 500 | Cr4Se4O14 | 12.219 | 31 | −43385.83518 | 8.3734 10.0547 | 3.299 | 0.0084 |
| Our DFT code | r2scan+rvv10 (spin) | 500 | Cr4Se4O14 | 12.401 | 31 | −43386.15347 | 8.1574 9.9512 | 2.728 | 0.0105 |
| Our DFT code | r2scan+rvv10 (spin) | 500 | Cr4Se4O14 | 12.610 | 31 | −43386.42686 | 7.9162 9.8213 | 2.113 | 0.0028 |
| Our DFT code | r2scan+rvv10 (spin) | 500 | Cr4Se4O14 | 12.853 | 31 | −43386.65434 | 7.6484 9.6550 | 1.497 | 0.0085 |
| Our DFT code | r2scan+rvv10 (spin) | 500 | Cr4Se4O14 | 13.139 | 31 | −43386.82818 | 7.3496 9.4391 | 0.871 | 0.0057 |
| Our DFT code | r2scan+rvv10 (spin) | 500 | Cr4Se4O14 | 13.454 | 31 | −43386.93042 | 7.0434 9.1878 | 0.346 | 0.0024 |
| Our DFT code | r2scan+rvv10 (spin) | 500 | Cr4Se4O14 | 13.663 | 31 | −43386.95641 | 6.8515 9.0171 | 0.107 | 0.0091 |
| Our DFT code | r2scan+rvv10 (spin) | 500 | Cr4Se4O14 | 13.742 | 31 | −43386.95877 | 6.7813 8.9504 | 0.018 | 0.0051 |
| Our DFT code | r2scan+rvv10 (spin) | 500 | Cr4Se4O14 | 13.756 | 31 | −43386.95883 | 6.7686 8.9387 | 0.006 | 0.0060 |
| Our DFT code | r2scan+rvv10 (spin) | 500 | Cr4Se4O14 | 13.756 | 31 | −43386.95881 | 6.7688 8.9387 | 0.006 | 0.0062 |
| Our DFT code | r2scan+rvv10 (spin) | 500 | Cr4Se4O14 | 13.759 | 31 | −43386.95881 | 6.7663 8.9357 | −0.018 | 0.0070 |
| Our DFT code | r2scan+rvv10 (spin) | 500 | Cr4Se4O14 | 13.756 | 31 | −43386.95884 | 6.7686 8.9385 | 0.004 | 0.0061 |
| Our DFT code | r2scan+rvv10 (spin) | 500 | Cr4Se4O14 | 12.181 | 31 | −43385.82210 | 8.4586 10.0934 | −0.029 | 0.0118 |
| Our DFT code | r2scan+rvv10 (spin) | 500 | Cr4Se4O14 | 12.176 | 31 | −43385.82353 | 8.4647 10.0995 | −0.038 | 0.0070 |
| Our DFT code | r2scan+rvv10 (spin) | 500 | Cr4Se4O14 | 12.103 | 31 | −43385.21584 | 8.5541 9.8801 | 0.475 | 0.0082 |
| Our DFT code | r2scan+rvv10 (spin) | 500 | Cr4Se4O14 | 12.225 | 31 | −43385.58386 | 8.3567 9.9073 | 3.040 | 0.0046 |
| Our DFT code | r2scan+rvv10 (spin) | 500 | Cr4Se4O14 | 12.370 | 31 | −43385.92931 | 8.1926 9.8872 | 2.910 | 0.0047 |
| Our DFT code | r2scan+rvv10 (spin) | 500 | Cr4Se4O14 | 12.567 | 31 | −43386.21695 | 7.9680 9.7935 | 2.421 | 0.0130 |
| Our DFT code | r2scan+rvv10 (spin) | 500 | Cr4Se4O14 | 12.802 | 31 | −43386.47060 | 7.7082 9.6534 | 1.844 | 0.0057 |
| Our DFT code | r2scan+rvv10 (spin) | 500 | Cr4Se4O14 | 13.073 | 31 | −43386.68248 | 7.4239 9.4689 | 1.250 | 0.0101 |
| Our DFT code | r2scan+rvv10 (spin) | 500 | Cr4Se4O14 | 13.374 | 31 | −43386.83419 | 7.1231 9.2395 | 0.650 | 0.0048 |
| Our DFT code | r2scan+rvv10 (spin) | 500 | Cr4Se4O14 | 13.670 | 31 | −43386.91400 | 6.8484 9.0065 | 0.224 | 0.0056 |
| Our DFT code | r2scan+rvv10 (spin) | 500 | Cr4Se4O14 | 13.845 | 31 | −43386.93187 | 6.6946 8.8664 | 0.029 | 0.0093 |
| Our DFT code | r2scan+rvv10 (spin) | 500 | Cr4Se4O14 | 13.895 | 31 | −43386.93363 | 6.6507 8.8262 | −0.016 | 0.0083 |
| Our DFT code | r2scan+rvv10 (spin) | 500 | Cr4Se4O14 | 13.905 | 31 | −43386.93401 | 6.6427 8.8195 | −0.034 | 0.0106 |
| Our DFT code | r2scan+rvv10 (spin) | 500 | Cr4Se4O14 | 13.897 | 31 | −43386.93418 | 6.6495 8.8261 | −0.029 | 0.0039 |
| Our DFT code | r2scan+rvv10 (spin) | 500 | Cr4Se4O14 | 13.820 | 31 | −43386.93351 | 6.7211 8.9000 | 0.097 | 0.0096 |
| Our DFT code | r2scan+rvv10 (spin) | 500 | Cr4Se4O14 | 12.125 | 31 | −43385.35973 | 8.5285 9.9591 | 0.122 | 0.0061 |
| Our DFT code | r2scan+rvv10 (spin) | 500 | Cr4Se4O14 | 12.154 | 31 | −43385.36289 | 8.4896 9.9018 | 0.124 | 0.0036 |
| Our DFT code | r2scan+rvv10 (spin) | 500 | Cr4Se4O14 | 12.322 | 31 | −43385.60719 | 8.2377 9.7809 | 2.606 | 0.0028 |
| Our DFT code | r2scan+rvv10 (spin) | 500 | Cr4Se4O14 | 12.489 | 31 | −43385.92147 | 8.0500 9.7485 | 2.401 | 0.0026 |
| Our DFT code | r2scan+rvv10 (spin) | 500 | Cr4Se4O14 | 12.690 | 31 | −43386.19581 | 7.8271 9.6650 | 1.977 | 0.0097 |
| Our DFT code | r2scan+rvv10 (spin) | 500 | Cr4Se4O14 | 12.927 | 31 | −43386.45128 | 7.5728 9.5355 | 1.496 | 0.0066 |
| Our DFT code | r2scan+rvv10 (spin) | 500 | Cr4Se4O14 | 13.197 | 31 | −43386.66695 | 7.2972 9.3572 | 0.970 | 0.0049 |
| Our DFT code | r2scan+rvv10 (spin) | 500 | Cr4Se4O14 | 13.480 | 31 | −43386.81978 | 7.0246 9.1506 | 0.520 | 0.0100 |
| Our DFT code | r2scan+rvv10 (spin) | 500 | Cr4Se4O14 | 13.753 | 31 | −43386.90027 | 6.7755 8.9377 | 0.169 | 0.0035 |
| Our DFT code | r2scan+rvv10 (spin) | 500 | Cr4Se4O14 | 13.921 | 31 | −43386.92051 | 6.6311 8.8060 | 0.014 | 0.0072 |
| Our DFT code | r2scan+rvv10 (spin) | 500 | Cr4Se4O14 | 13.974 | 31 | −43386.92327 | 6.5858 8.7640 | −0.057 | 0.0023 |
| Our DFT code | r2scan+rvv10 (spin) | 500 | Cr4Se4O14 | 13.983 | 31 | −43386.92433 | 6.5790 8.7584 | −0.069 | 0.0116 |
| Our DFT code | r2scan+rvv10 (spin) | 500 | Cr4Se4O14 | 13.969 | 31 | −43386.92526 | 6.5912 8.7727 | −0.053 | 0.0133 |

Further known sources of error: the choice of spin order or orbital filling.
